# Phonons of KTaO3 in DFT: KRbTa3AuO9

Calculated with VASP (r²SCAN+rVV10) and phonopy.

## The displacements

| Run | Atom | Displacement (Å) | Energy above the undisplaced cell (meV) | Restoring force over displacement (eV/Å²) | Electronic steps |
| --- | --- | --- | --- | --- | --- |
| 1 | O 1 | 0.0100 0.0058 −0.0163 | 2.98 | 16.045 | 10 |
| 2 | O 1 | 0.0100 −0.0058 0.0163 | 0.97 | 6.307 | 10 |
| 3 | K 49 | 0.0100 −0.0058 0.0163 | 0.70 | 4.865 | 10 |
| 4 | Ta 65 | 0.0100 −0.0058 0.0163 | 5.48 | 28.053 | 10 |
| 5 | O 1 | −0.0100 −0.0058 0.0163 | 2.92 | 16.028 | 10 |
| 6 | O 1 | −0.0100 0.0058 −0.0163 | 1.05 | 6.323 | 10 |
| 7 | K 49 | −0.0100 0.0058 −0.0163 | 0.74 | 4.843 | 10 |
| 8 | Ta 65 | −0.0100 0.0058 −0.0163 | 5.22 | 27.995 | 10 |

## The run that the report quotes

```
DAV:   4    -0.145786473572E+04    0.59413E-02   -0.24090E-02  7704   0.615E-01    0.755E-01
DAV:   5    -0.145786478495E+04   -0.49230E-04   -0.17199E-03  7192   0.121E-01    0.472E-01
DAV:   6    -0.145786471938E+04    0.65568E-04   -0.34133E-04  8064   0.456E-02    0.990E-02
DAV:   7    -0.145786470017E+04    0.19208E-04   -0.31969E-05  6024   0.187E-02    0.357E-02
DAV:   8    -0.145786467373E+04    0.26442E-04   -0.94172E-06  4288   0.120E-02    0.528E-02
DAV:   9    -0.145786468058E+04   -0.68506E-05   -0.18271E-06  3464   0.835E-03    0.560E-03
DAV:  10    -0.145786468161E+04   -0.10315E-05   -0.81490E-07  3376   0.420E-03
   1 F= -.14578647E+04 E0= -.14578647E+04  d E =-.132507E-10
```

```
  FREE ENERGIE OF THE ION-ELECTRON SYSTEM (eV)
  ---------------------------------------------------
  free  energy   TOTEN  =     -1457.86468161 eV

  energy  without entropy=    -1457.86468161  energy(sigma->0) =    -1457.86468161
 POSITION                                       TOTAL-FORCE (eV/Angst)
 -----------------------------------------------------------------------------------
      9.85469      0.81294      1.18318         0.022274     -0.012860      0.032799
      1.40764      2.43857      3.48207         0.017428     -0.022650     -0.026575
      4.22332      4.06421      5.78096        -0.001469      0.000848     -0.000872
      7.03901      5.68984      8.07985        -0.035692      0.008379      0.017117
      7.03901      2.43857      3.48207        -0.001080      0.000623     -0.000772
      9.85469      4.06421      5.78096         0.017651     -0.022332     -0.026721
      1.40764      5.68984      8.07985         0.018204     -0.010510      0.035904
      4.22332      0.81294      1.18318        -0.035953      0.008233      0.016671
      4.22332      7.31548      3.48207         0.028329     -0.003768     -0.026575
      7.03901      2.43857     -3.41459        -0.003798      0.002193     -0.004805
      4.22332      0.81294      8.07985        -0.025102      0.026721      0.017117
      7.03901      2.43857     10.37873         0.002713     -0.001567      0.005847
      7.03901     -0.81270      5.78096         0.028166     -0.004120     -0.026721
      4.22332      4.06421     -1.11571         0.002925     -0.001689      0.005998
      7.03901      5.68984      1.18318        -0.025107      0.027020      0.016671
      4.22332      4.06421     12.67762        -0.003503      0.002023     -0.004571
      5.63137      8.12795      1.18318         0.019449     -0.032955      0.048961
      2.81568     -0.00023      3.48207        -0.013956      0.023814     -0.031058
      5.63137      1.62540      5.78096        -0.001832      0.030080     -0.021163
      8.44705      3.25104      8.07985        -0.005531     -0.032983      0.019341
      8.44705     -0.00023      3.48207         0.005085     -0.000664     -0.000383
      5.63137      4.87667     -3.41459         0.002310     -0.001973     -0.001376
      2.81568      3.25104      8.07985        -0.003032      0.003957      0.006253
      5.63137      4.87667     10.37873        -0.004245      0.001811      0.004011
      5.63137      4.87667      3.48207        -0.001874      0.030437     -0.020787
      8.44705      6.50231      5.78096        -0.013593      0.023947     -0.031159
      5.63137     -1.62587      8.07985         0.019802     -0.013875      0.037460
      2.81568      3.25104      1.18318        -0.005641     -0.032986      0.018924
      2.81568      6.50231      5.78096         0.005188     -0.000776     -0.000812
      5.63137      1.62540     -1.11571        -0.004211      0.002083      0.004161
      8.44705      3.25104      1.18318        -0.003165      0.004026      0.005965
      5.63137      1.62540     12.67762         0.002235     -0.001596     -0.001136
      1.40804      0.81294      1.18318         0.038264     -0.000366      0.048961
      4.22373      2.43857      3.48207        -0.027296     -0.013596     -0.020787
      7.03941      4.06421      5.78096        -0.026967     -0.013454     -0.021163
      9.85510      5.68984      8.07985         0.021918     -0.010212      0.037460
      9.85510      2.43857      3.48207         0.003117     -0.004072     -0.000383
      1.40804      4.06421      5.78096         0.003266     -0.004104     -0.000812
      4.22373      5.68984      8.07985        -0.004943      0.000647      0.006253
      7.03941      0.81294      1.18318        -0.005069      0.000728      0.005965
      7.03941      7.31548      3.48207        -0.027602      0.000179     -0.031058
      4.22373     -0.81270      5.78096        -0.027535     -0.000202     -0.031159
      7.03941      0.81294      8.07985         0.025798      0.021282      0.019341
      4.22373      5.68984      1.18318         0.025746      0.021378      0.018924
      4.22373      2.43857     -3.41459         0.002863     -0.001015     -0.001376
      7.03941      4.06421     -1.11571        -0.003910      0.002605      0.004161
      4.22373      2.43857     10.37873        -0.003691      0.002770      0.004011
      7.03941      4.06421     12.67762         0.002499     -0.001137     -0.001136
      5.63137      3.25127     -5.70972        -0.007496      0.004328      0.033576
      2.81568      1.62564      5.78472         0.003279     -0.001455      0.005535
      5.63137      3.25127      8.08361         0.002845     -0.001643     -0.000765
      8.44705      4.87691     10.38250        -0.007345      0.004227     -0.011488
      8.44705      1.62564      5.78472        -0.001724      0.000995      0.003064
      5.63137      6.50254     -1.11194        -0.007447      0.004649     -0.011906
      2.81568      4.87691     10.38250         0.030771     -0.017766      0.003506
      5.63137      0.00000      3.48584         0.002620     -0.000615      0.004684
      5.63137      6.50254      5.78472         0.002899     -0.002112      0.005535
      8.44705      1.62564     -1.11194         0.027641     -0.015958      0.003670
      5.63137      0.00000     10.38250        -0.007333      0.004247     -0.011488
      2.81568      4.87691      3.48584        -0.002849      0.001645      0.004330
      2.81568      1.62564     -1.11194        -0.007750      0.004125     -0.011906
      5.63137      3.25127      1.18695         0.002100     -0.001212      0.000052
      8.44705      4.87691      3.48584         0.001843     -0.001962      0.004684
      5.63137      3.25127     14.98028        -0.005999      0.003463      0.032764
      5.64137      3.24550     -9.13821        -0.280729      0.162079     -0.465324
      2.81568      1.62564      2.33990         0.115547      0.070623      0.084434
      5.63137      3.25127      4.63878         0.024680     -0.014249      0.032999
      8.44705      4.87691      6.93767         0.115248      0.070293      0.083863
      8.44705      1.62564      2.33990        -0.002817      0.001627     -0.013178
      5.63137      6.50254     -4.55677        -0.034129      0.026451      0.023770
      2.81568      4.87691      6.93767        -0.003785      0.002185     -0.012397
      5.63137      0.00000      0.04101         0.040644     -0.016717     -0.037344
      5.63137      6.50254      2.33990        -0.003388     -0.135378      0.084434
      8.44705      1.62564     -4.55677         0.040650     -0.023469      0.059053
      5.63137      0.00000      6.93767        -0.003251     -0.134954      0.083863
      2.81568      4.87691      0.04101        -0.034141      0.019711     -0.063114
      2.81568      1.62564     -4.55677        -0.039972      0.016331      0.023770
      5.63137      3.25127     -2.25788         0.002539     -0.001466     -0.003107
      8.44705      4.87691      0.04101         0.034800     -0.026840     -0.037344
      5.63137      3.25127     11.53545         0.002611     -0.001507     -0.003147
 -----------------------------------------------------------------------------------
    total drift:                                0.000057     -0.000031     -0.013652
```

## Frequencies at the wave vectors that the supercell holds, in THz

(0.000, 0.000, 0.500): 1.82 1.82 5.21 5.23 5.87 5.88 6.01 6.47 8.76 10.20 10.20 12.96 15.55 15.56 25.82

(0.000, 0.500, 0.500): 1.84 4.77 4.80 4.85 5.22 7.43 7.46 10.20 10.20 10.80 10.80 13.65 14.35 17.93 27.32

(0.250, 0.250, 0.250): 4.17 4.17 4.79 6.09 6.09 6.55 6.85 7.16 7.16 11.28 11.28 13.06 17.01 17.01 26.71

(0.250, 0.250, −0.250): 4.19 4.20 4.81 6.11 6.12 6.56 6.85 7.17 7.17 11.28 11.28 13.07 17.00 17.01 26.71

(0.500, 0.500, 0.500): 4.62 4.62 4.62 5.65 5.68 5.68 7.96 7.96 7.96 13.14 13.14 13.14 17.05 17.05 28.35

Further known sources of error: the mesh of k-points or wave vectors; the phonons' missing dipole–dipole term.
